# A search for the whole electrode reaction for F2-1: Y2Si3Se3F30

Its self-consistent runs, the preliminary ones and those for corrections included. Energies and band edges depend on the cutoff and k-points, and different programs and functionals share no zero
| Program | Functional | Cutoff (eV) | Cell | Å³/atom | k-points | Energy (eV) | Pressure (GPa) | Largest force (eV/Å) |
| --- | --- | --- | --- | --- | --- | --- | --- | --- |
| VASP | r2scan+rvv10 (spin) | 500 | Se4F16 | 16.294 | 8 | −138.18977 |  | 0.1447 |
| VASP | r2scan+rvv10 | 600 | Se4F16 | 14.536 | 6 | −138.24215 | 0.031 | 0.0111 |
| VASP | r2scan+rvv10 | 600 | Se4F16 | 14.631 | 6 | −138.24757 | −0.060 | 0.0100 |
| VASP | r2scan+rvv10 | 600 | Se4F16 | 14.631 | 24 | −138.24700 | −0.112 | 0.0099 |
| VASP | r2scan+rvv10 (spin) | 500 | Si1F4 | 17.475 | 8 | −36.79528 |  | 0.0254 |
| VASP | r2scan+rvv10 | 600 | Si1F4 | 14.423 | 7 | −36.85675 | 0.020 | 0.0043 |
| VASP | r2scan+rvv10 | 600 | Si1F4 | 14.460 | 8 | −36.85615 | −0.001 | 0.0003 |
| VASP | r2scan+rvv10 | 600 | Si1F4 | 14.460 | 20 | −36.85609 | −0.088 | 0.0003 |
| VASP | r2scan+rvv10 (spin) | 500 | Y4Si4F28 | 12.203 | 6 | −335.28802 |  | 0.0572 |
| VASP | r2scan+rvv10 | 600 | Y4Si4F28 | 11.975 | 4 | −335.17818 | 0.015 | 0.0069 |
| VASP | r2scan+rvv10 | 600 | Y4Si4F28 | 11.975 | 18 | −335.17823 | −0.000 | 0.0078 |
| VASP | r2scan+rvv10 (spin) | 500 | Li1F1 | 8.176 | 20 | −13.27824 |  | 0.0000 |
| VASP | r2scan+rvv10 | 600 | Li1F1 | 7.865 | 16 | −13.28396 | 0.098 | 0.0000 |
| VASP | r2scan+rvv10 | 600 | Li1F1 | 7.865 | 56 | −13.28395 | −0.220 | 0.0000 |
| VASP | r2scan+rvv10 (spin) | 500 | Li2Se1 | 17.959 | 10 | −26.54861 |  | 0.0000 |
| VASP | r2scan+rvv10 | 600 | Li2Se1 | 17.710 | 8 | −26.54874 | −0.004 | 0.0000 |
| VASP | r2scan+rvv10 | 600 | Li2Se1 | 17.710 | 20 | −26.55889 | −0.231 | 0.0000 |
| VASP | r2scan+rvv10 (spin) | 500 | Li30Si8 | 15.609 | 3 | −200.65384 |  | 0.0386 |
| VASP | r2scan+rvv10 | 600 | Li30Si8 | 15.679 | 4 | −200.87439 | 0.052 | 0.0097 |
| VASP | r2scan+rvv10 | 600 | Li30Si8 | 15.679 | 10 | −200.82317 | −0.058 | 0.0156 |
| VASP | r2scan+rvv10 (spin) | 500 | Li3Y3Si3 | 20.227 | 9 | −104.54254 |  | 0.0626 |
| VASP | r2scan+rvv10 | 600 | Li3Y3Si3 | 20.020 | 9 | −104.57125 | −0.010 | 0.0048 |
| VASP | r2scan+rvv10 (spin) | 500 | Li3Y3Si3 | 20.020 | 25 | −104.57116 |  | 0.0468 |
| VASP | r2scan+rvv10 | 500 | Li3Y3Si3 | 20.020 | 25 | −104.57116 |  | 0.0470 |
| VASP | r2scan+rvv10 | 600 | Li3Y3Si3 | 20.020 | 42 | −104.59249 | −0.049 | 0.0504 |
